# A search for the whole electrode reaction for F1-1: BaCaPb4Br2O5

Its self-consistent runs, the preliminary ones and those for corrections included. Energies and band edges depend on the cutoff and k-points, and different programs and functionals share no zero
| Program | Functional | Cutoff (eV) | Cell | Å³/atom | k-points | Energy (eV) | Pressure (GPa) | Largest force (eV/Å) |
| --- | --- | --- | --- | --- | --- | --- | --- | --- |
| VASP | r2scan+rvv10 (spin) | 500 | Ca1O1 | 13.799 | 16 | −24.02246 |  | 0.0000 |
| VASP | r2scan+rvv10 | 600 | Ca1O1 | 13.624 | 10 | −24.03012 | 0.025 | 0.0000 |
| VASP | r2scan+rvv10 | 600 | Ca1O1 | 13.624 | 35 | −24.03063 | 0.027 | 0.0000 |
| VASP | r2scan+rvv10 (spin) | 500 | Pb2O2 | 21.230 | 15 | −127.69111 |  | 0.1246 |
| VASP | r2scan+rvv10 | 600 | Pb2O2 | 19.862 | 9 | −127.71699 | 0.053 | 0.0000 |
| VASP | r2scan+rvv10 | 600 | Pb2O2 | 19.862 | 39 | −127.71954 | 0.024 | 0.0107 |
| VASP | r2scan+rvv10 (spin) | 500 | Ba8Br12O2 | 33.883 | 4 | −446.03759 |  | 0.0298 |
| VASP | r2scan+rvv10 | 600 | Ba8Br12O2 | 33.075 | 4 | −446.09392 | 0.010 | 0.0030 |
| VASP | r2scan+rvv10 | 600 | Ba8Br12O2 | 33.075 | 9 | −446.09965 | 0.012 | 0.0045 |
| VASP | r2scan+rvv10 (spin) | 500 | Pb26Br12O20 | 25.391 | 4 | −1789.74697 |  | 0.0701 |
| VASP | r2scan+rvv10 | 600 | Pb26Br12O20 | 23.958 | 3 | −1790.13455 | 0.042 | 0.0099 |
| VASP | r2scan+rvv10 | 600 | Pb26Br12O20 | 23.958 | 6 | −1790.12357 | 0.028 | 0.0126 |
| VASP | r2scan+rvv10 (spin) | 500 | Li2O1 | 7.961 | 16 | −19.90133 |  | 0.0000 |
| VASP | r2scan+rvv10 | 600 | Li2O1 | 7.968 | 10 | −19.90801 | 0.002 | 0.0000 |
| VASP | r2scan+rvv10 | 600 | Li2O1 | 7.968 | 35 | −19.90823 | 0.003 | 0.0000 |
| VASP | r2scan+rvv10 (spin) | 500 | Li30Pb8 | 19.322 | 3 | −579.78256 |  | 0.0607 |
| VASP | r2scan+rvv10 | 600 | Li30Pb8 | 19.120 | 4 | −580.10909 | 0.016 | 0.0137 |
| VASP | r2scan+rvv10 | 600 | Li30Pb8 | 19.120 | 8 | −580.08056 | −0.078 | 0.0127 |
| VASP | r2scan+rvv10 (spin) | 500 | Ba6Li3Br14 | 32.826 | 3 | −411.06203 |  | 0.1017 |
| VASP | r2scan+rvv10 | 600 | Ba6Li3Br14 | 32.067 | 6 | −411.11317 | −0.033 | 0.0191 |
| VASP | r2scan+rvv10 | 600 | Ba6Li3Br14 | 32.067 | 16 | −411.14445 | −0.048 | 0.0226 |
| VASP | r2scan+rvv10 (spin) | 500 | Ba4Br8 | 34.482 | 6 | −244.60674 |  | 0.0300 |
| VASP | r2scan+rvv10 | 600 | Ba4Br8 | 33.643 | 6 | −244.63729 | 0.013 | 0.0059 |
| VASP | r2scan+rvv10 | 600 | Ba4Br8 | 33.643 | 16 | −244.64337 | 0.022 | 0.0074 |
| VASP | r2scan+rvv10 (spin) | 500 | Li16O8 | 7.962 | 12 | −159.20865 |  | 0.0279 |
| VASP | r2scan+rvv10 | 600 | Li16O8 | 7.965 | 8 | −159.26018 | −0.021 | 0.0316 |
| VASP | r2scan+rvv10 | 600 | Li16O8 | 7.965 | 27 | −159.26097 | −0.023 | 0.0314 |
| VASP | r2scan+rvv10 (spin) | 500 | Li7Pb2 | 18.261 | 7 | −142.82864 |  | 0.0860 |
| VASP | r2scan+rvv10 | 600 | Li7Pb2 | 18.222 | 12 | −143.01987 | 0.020 | 0.0058 |
| VASP | r2scan+rvv10 | 600 | Li7Pb2 | 18.222 | 44 | −142.94911 | −0.069 | 0.0199 |
